# Self-consistent phonons for SrHN: Sr2HSN

Its self-consistent runs, the preliminary ones and those for corrections included. Energies and band edges depend on the cutoff and k-points, and different programs and functionals share no zero. A gap that is reported also takes in k-points off these meshes
| Program | Functional | Cutoff (eV) | Cell | Å³/atom | k-points | Energy (eV) | Band edges on its mesh (eV) | Pressure (GPa) | Largest force (eV/Å) |
| --- | --- | --- | --- | --- | --- | --- | --- | --- | --- |
| Our DFT code | r2scan+rvv10 | 500 | Sr4N4H4 | 13.619 | 18 | −15826.59466 | 7.3809 9.7186 | 0.043 | 0.0231 |
| Our DFT code | r2scan+rvv10 | 500 | Sr4N4H4 | 13.642 | 18 | −15826.59494 | 7.3619 9.6994 | −0.010 | 0.0065 |
| Our DFT code | r2scan+rvv10 | 500 | Sr4N4H4 | 13.642 | 54 | −15826.59536 | 7.3618 9.6994 | −0.009 | 0.0063 |
| Our DFT code | r2scan+rvv10 | 500 | Sr4N4H4 | 13.642 | 32 | −15826.59537 | 7.2729 9.7853 | −0.009 | 0.0065 |
| Our DFT code | r2scan+rvv10 | 500 | Sr16N16H16 | 14.025 | 8 | −63302.23903 | 6.9926 9.4802 | −0.712 | 6.9675 |
| Our DFT code | r2scan+rvv10 | 500 | Sr16N16H16 | 14.025 | 8 | −63302.42695 | 7.0187 9.3655 | −1.290 | 10.2134 |
| Our DFT code | r2scan+rvv10 | 500 | Sr16N16H16 | 14.025 | 8 | −63302.69333 | 6.9852 9.5014 | −0.139 | 8.0032 |
| Our DFT code | r2scan+rvv10 | 500 | Sr16N16H16 | 14.025 | 8 | −63302.74681 | 6.9626 9.5144 | 0.572 | 9.2152 |
| Our DFT code | r2scan+rvv10 | 500 | Sr16N16H16 | 14.025 | 8 | −63301.09327 | 6.9896 9.3531 | −1.227 | 6.1685 |
| Our DFT code | r2scan+rvv10 | 500 | Sr16N16H16 | 14.025 | 8 | −63302.64113 | 7.0642 9.4911 | −0.591 | 8.4295 |
| Our DFT code | r2scan+rvv10 | 500 | Sr16N16H16 | 14.025 | 8 | −63302.62103 | 6.9828 9.4645 | −0.344 | 4.0542 |
| Our DFT code | r2scan+rvv10 | 500 | Sr16N16H16 | 14.025 | 8 | −63302.85801 | 6.9851 9.4097 | −2.625 | 4.5806 |
| Our DFT code | r2scan+rvv10 | 500 | Sr16N16H16 | 14.025 | 8 | −63303.51952 | 7.0122 9.5593 | −0.376 | 6.0676 |
| Our DFT code | r2scan+rvv10 | 500 | Sr16N16H16 | 14.025 | 8 | −63303.07420 | 6.9757 9.5543 | 0.235 | 6.6831 |
| Our DFT code | r2scan+rvv10 | 500 | Sr16N16H16 | 14.025 | 8 | −63302.76922 | 6.9869 9.3987 | −2.415 | 4.7912 |
| Our DFT code | r2scan+rvv10 | 500 | Sr16N16H16 | 14.025 | 8 | −63301.69105 | 6.9405 9.5175 | 1.208 | 16.1483 |
